# Excerpts of the magnetic runs: Yb2Os3S8O24 (part 1 of 3)

The nominal charges in Yb2Os3S8O24 are Yb +2, Os +4, S +4 and O -2.

Starting structure, polymorph S1, from a relaxation in r²SCAN+rVV10 that didn't meet its tolerances
atoms  volume (Å³ an atom)
37     13.296

Our DFT code, linear response in r²SCAN+U, polymorph S1, in a first state, with U in = Os 4.0 eV, Yb 4.0 eV, cell repeated 1×1×1
Crystal: 37 atoms, lattice volume = 491.969 Å³
Yb (atom 32 and its equivalents): n₀ = 13.2111, χ₀ = -2.3472 eV⁻¹, χ = -0.1189 eV⁻¹, U = 7.852 eV
Os (atom 34 and its equivalents): n₀ = 6.3079, χ₀ = -0.3468 eV⁻¹, χ = -0.1541 eV⁻¹, U = 3.589 eV
Os (atom 35 and its equivalents): n₀ = 6.3049, χ₀ = -0.3158 eV⁻¹, χ = -0.1397 eV⁻¹, U = 3.897 eV
Os (atom 36 and its equivalents): n₀ = 6.3401, χ₀ = -0.3172 eV⁻¹, χ = -0.1406 eV⁻¹, U = 3.909 eV

Our DFT code, linear response in r²SCAN+U, polymorph S1, in the lowest state of the search below, with U in = Os 3.8 eV, Yb 7.85 eV, cell repeated 1×1×1
Crystal: 37 atoms, lattice volume = 491.969 Å³
Yb (atom 32 and its equivalents): n₀ = 12.9767, χ₀ = -0.0068 eV⁻¹, χ = -0.0065 eV⁻¹, U = 5.396 eV
Os (atom 34 and its equivalents): n₀ = 6.4787, χ₀ = -0.3122 eV⁻¹, χ = -0.1466 eV⁻¹, U = 3.606 eV
Os (atom 35 and its equivalents): n₀ = 6.3152, χ₀ = -0.2794 eV⁻¹, χ = -0.1395 eV⁻¹, U = 3.573 eV
Os (atom 36 and its equivalents): n₀ = 6.4073, χ₀ = -0.2979 eV⁻¹, χ = -0.1446 eV⁻¹, U = 3.542 eV



Occupation-matrix control in r²SCAN+U, polymorph S1, Yb with 13 electrons: 12 of 12 starts converged (its two orbital bases give 11 distinct high-spin fillings), and the lowest 10 are listed.
  
start                                                                                     above lowest (eV an ion)  gap (eV)  moments (μB)
↑ z3 xz2 yz2 z(x2-y2) xyz x(x2-3y2) y(3x2-y2), ↓ z3 xz2 yz2 z(x2-y2) xyz y(3x2-y2)        0.0000                    0.35      S |m| 0.00 to 0.17 Yb +0.99,+0.99 Os |m| 0.59 to 0.85
↑ z3 xz2 yz2 z(x2-y2) xyz x(x2-3y2) y(3x2-y2), ↓ z3 xz2 yz2 z(x2-y2) xyz x(x2-3y2)        0.0000                    0.35      S |m| 0.00 to 0.17 Yb +0.99,+0.99 Os |m| 0.59 to 0.85
↑ x3 y3 z3 x(y2-z2) y(z2-x2) z(x2-y2) xyz, ↓ x3 y3 z3 x(y2-z2) y(z2-x2) z(x2-y2)          0.0019                    0.34      S |m| 0.00 to 0.17 Yb +0.99,+0.99 Os |m| 0.58 to 0.85
↑ x3 y3 z3 x(y2-z2) y(z2-x2) z(x2-y2) xyz, ↓ x3 y3 z3 x(y2-z2) y(z2-x2) z(x2-y2) xyz      0.0029                    0.35      S |m| 0.00 to 0.17 Yb +0.99,+0.99 Os |m| 0.59 to 0.85
↑ z3 xz2 yz2 z(x2-y2) xyz x(x2-3y2) y(3x2-y2), ↓ z3 xz2 z(x2-y2) xyz x(x2-3y2) y(3x2-y2)  0.0237                    0.34      S |m| 0.00 to 0.17 Yb +1.00,+1.00 Os |m| 0.59 to 0.85
↑ x3 y3 z3 x(y2-z2) y(z2-x2) z(x2-y2) xyz, ↓ x3 y3 z3 x(y2-z2) z(x2-y2) xyz               0.0239                    0.34      S |m| 0.00 to 0.17 Yb +1.00,+1.00 Os |m| 0.58 to 0.85
↑ z3 xz2 yz2 z(x2-y2) xyz x(x2-3y2) y(3x2-y2), ↓ z3 yz2 z(x2-y2) xyz x(x2-3y2) y(3x2-y2)  0.0243                    0.35      S |m| 0.00 to 0.17 Yb +1.00,+1.00 Os |m| 0.59 to 0.85
↑ x3 y3 z3 x(y2-z2) y(z2-x2) z(x2-y2) xyz, ↓ x3 y3 z3 y(z2-x2) z(x2-y2) xyz               0.0247                    0.34      S |m| 0.00 to 0.17 Yb +1.00,+1.00 Os |m| 0.58 to 0.85
↑ x3 y3 z3 x(y2-z2) y(z2-x2) z(x2-y2) xyz, ↓ x3 y3 z3 x(y2-z2) y(z2-x2) xyz               0.0456                    0.35      S |m| 0.00 to 0.17 Yb +1.00,+1.00 Os |m| 0.59 to 0.85
↑ x3 y3 z3 x(y2-z2) y(z2-x2) z(x2-y2) xyz, ↓ y3 z3 x(y2-z2) y(z2-x2) z(x2-y2) xyz         0.1857                    0.19      S |m| 0.00 to 0.17 Yb +1.00,+1.00 Os |m| 0.59 to 0.85

Occupation-matrix control in r²SCAN+U, polymorph S1, Os with 4 electrons on one of the cell's three Os ions, over which the whole cell's energy is shared, while the others start as they last ended: 9 of 9 starts converged (the shell has 5 high-spin fillings), and the lowest 9 are listed
start                     above lowest (eV an ion)  gap (eV)  moments (μB)
↑ yz xy, ↓ yz xy          0.0000                    0.34      S |m| 0.00 to 0.13 Yb +0.99,+0.99 Os |m| 0.41 to 0.50
↑ xz yz, ↓ xz yz          0.1386                    0.00      Yb +0.99,+0.99 Os |m| 0.45 to 0.58
↑ xz yz x2-y2 xy, ↓ none  0.2505                    0.35      S |m| 0.00 to 0.17 Yb +0.99,+0.99 Os |m| 0.59 to 0.85
↑ z2 yz x2-y2 xy, ↓ none  0.2505                    0.35      S |m| 0.00 to 0.17 Yb +0.99,+0.99 Os |m| 0.59 to 0.85
↑ z2 xz x2-y2 xy, ↓ none  0.2505                    0.35      S |m| 0.00 to 0.17 Yb +0.99,+0.99 Os |m| 0.59 to 0.85
↑ xz yz xy, ↓ yz          0.2505                    0.35      S |m| 0.00 to 0.17 Yb +0.99,+0.99 Os |m| 0.59 to 0.85
↑ xz yz xy, ↓ xz          0.2505                    0.35      S |m| 0.00 to 0.17 Yb +0.99,+0.99 Os |m| 0.59 to 0.85
↑ z2 xz yz xy, ↓ none     0.2506                    0.36      S |m| 0.00 to 0.17 Yb +0.99,+0.99 Os |m| 0.59 to 0.85
↑ z2 xz yz x2-y2, ↓ none  0.2508                    0.35      S |m| 0.00 to 0.17 Yb +0.99,+0.99 Os |m| 0.59 to 0.85

Occupation-matrix control in r²SCAN+U, polymorph S1, Os with 5 electrons on two of the cell's three Os ions, over which the whole cell's energy is shared, while the others start as they last ended: 5 of 5 starts converged (the shell has 1 high-spin filling), and the lowest 5 are listed
start                        above lowest (eV an ion)  gap (eV)  moments (μB)
↑ z2 xz yz x2-y2 xy, ↓ none  0.0000                    0.35      S |m| 0.00 to 0.17 Yb +0.99,+0.99 Os |m| 0.59 to 0.85
↑ z2 xz yz xy, ↓ yz          0.0000                    0.35      S |m| 0.00 to 0.17 Yb +0.99,+0.99 Os |m| 0.59 to 0.85
↑ z2 xz yz xy, ↓ xz          0.0000                    0.35      S |m| 0.00 to 0.17 Yb +0.99,+0.99 Os |m| 0.59 to 0.85
↑ xz yz xy, ↓ xz yz          0.0000                    0.35      S |m| 0.00 to 0.17 Yb +0.99,+0.99 Os |m| 0.59 to 0.85
↑ xz yz xy, ↓ yz xy          0.1005                    0.20      S |m| 0.00 to 0.11 Yb +0.99,+0.99 Os |m| 0.33 to 0.52

U-ramping in r²SCAN+U, polymorph S1
share of U  E (eV)        gap (eV)
0           -82688.79631  0.0
0.1         -82687.69227  0.0
0.2         -82686.62141  0.0
0.4         -82684.61407  0.0
0.6         -82682.68389  0.0
0.8         -82680.90942  0.0
1           -82679.31964  0.243

The routes to the ground state at that U, polymorph S1. Each is named for its start, which the run is free to leave. The fillings tried have the nominal charge's count of electrons, or one within an electron of it. Where none of them beat the state that the search began with, an element's lowest filling is that state's
route                          E (eV)        gap (eV)  moments (μB)
lowest of all                  -82679.36353  0.345     S +0.00,+0.00,+0.00,+0.00,+0.00,+0.00,-0.13,-0.13 Yb +0.99,+0.99 Os +0.41,+0.50,+0.48
each element's lowest filling  -82679.36352  0.345     S +0.00,+0.00,+0.00,+0.00,+0.00,+0.00,-0.13,-0.13 Yb +0.99,+0.99 Os +0.42,+0.50,+0.48
Our code's search              -82679.36353  0.345     S +0.00,+0.00,+0.00,+0.00,+0.00,+0.00,-0.13,-0.13 Yb +0.99,+0.99 Os +0.41,+0.50,+0.48
U-ramping                      -82679.31964  0.243     S +0.00,+0.00,-0.00,-0.00,+0.00,+0.00,+0.10,+0.10 Yb +0.99,+0.99 Os +0.82,+0.62,-0.46

Unlike fillings after relaxation of the cell and atoms in r²SCAN+U+D4, polymorph S1. The spin orders are calculated on filling 2
state      atoms  volume (Å³ an atom)  space group  E (eV)        gap (eV)  moments (μB)
filling 1  37     13.645               P-1          -82682.75774  0.292     S +0.00,+0.00,+0.00,+0.00,+0.00,+0.00,-0.16,-0.16 Yb +0.99,+0.99 Os +0.44,+0.52,+0.49
filling 2  37     13.655               P-1          -82682.75923  0.29      S +0.00,+0.00,+0.00,+0.00,+0.00,+0.00,-0.16,-0.16 Yb +0.99,+0.99 Os +0.44,+0.52,+0.49
filling 3  37     13.656               P-1          -82682.75921  0.291     S +0.00,+0.00,+0.00,+0.00,+0.00,+0.00,-0.16,-0.16 Yb +0.99,+0.99 Os +0.44,+0.52,+0.49

The primitive cell to which the supercells and wavevectors below refer, and its spins, polymorph S1
a =   7.2040   0.0100   0.0128  (Å; length 7.204)
b =  -2.2046   7.4641  -0.0168  (Å; length 7.783)
c =  -1.0631  -2.6935   9.3949  (Å; length 9.831)
element  fractional position   moment (μB)
Yb       0.7194 0.8879 0.5561  +0.99
Yb       0.2812 0.1128 0.4435  +0.99
Os       0.5004 0.5003 0.9997  +0.44
Os       0.5003 0.0004 0.9998  +0.52
Os       0.0004 0.5003 0.9998  +0.49

Collinear spin orders in r²SCAN+U, polymorph S1: the lowest 14 of 29, each against parallel spins in its own supercell (rows of the matrix on the primitive cell)
supercell    spins       above parallel (meV a primitive cell)  gap (eV)
100/010/002  ududdduduu  -39.765                                0.29
100/010/001  ududu       -39.720                                0.29
100/010/001  uudud       -39.705                                0.29
100/010/001  uuudu       -39.704                                0.29
100/010/002  udduuduudd  -39.666                                0.29
100/010/001  uuddd       -0.130                                 0.31
100/010/002  uduudduddu  -0.092                                 0.32
100/010/002  uddduduuud  -0.038                                 0.32
101/011/002  udduuduudd  10.444                                 0.77
200/010/001  uuduuddudu  38.897                                 0.39
101/011/002  uuuuuddudd  49.354                                 0.27
101/011/002  uuudddduuu  49.443                                 0.27
200/010/001  uuuuuddduu  57.428                                 0.42
101/011/002  uuududduud  59.137                                 0.20

The order that is called the lowest from here on, polymorph S1
ududdduduu in 100/010/002

Orders of polymorph S1 that are left out of that ranking and of the fit
supercell    spins       above parallel (meV a primitive cell)  why
101/011/002  uduuududuu  69.438                                 A shell's filling changed, in it or in its cell's parallel start.
200/010/001  uuddudduuu  65.504                                 A shell's filling changed, in it or in its cell's parallel start.
200/010/001  uuuuuddddu  65.584                                 A shell's filling changed, in it or in its cell's parallel start.

Heisenberg fit, E = −Σ J s·s′ over pairs of unit spins within 7.0 Å, polymorph S1: 29 orders, rms energy 67.614 meV, rms miss of an order that is left out 13.092 meV
pair   distance (Å)  pairs a cell  J (meV)         error (meV)
Os–Os  3.60–3.60     2             28.298          1.046
Os–Os  3.89–3.89     2             -6.643          1.072
Os–Os  4.50–4.50     2             -2.924          1.064
Os–Os  6.00–6.00     2             0.591           0.973
Os–Yb  4.77–4.77     2             0.445           0.740
Os–Yb  5.36–5.41     4             not determined
Os–Yb  5.86–5.86     2             not determined
Os–Yb  5.96–5.96     2             not determined
Os–Yb  6.32–6.34     4             not determined
Os–Yb  6.42–6.45     4             not determined
Os–Yb  6.58–6.58     4             not determined
Yb–Yb  4.19–4.19     1             not determined
Yb–Yb  4.31–4.31     1             not determined
Yb–Yb  5.74–5.74     1             not determined

Our DFT code, HSE06, polymorph S1, the lowest order, run in supercell 100/010/002
Crystal: 74 atoms, lattice volume = 1010.472 Å³
Magnetization: 0.0000 μB (288.0000 up, 288.0000 down)
Absolute magnetization: 9.6879 μB (∫|ρ↑−ρ↓|, with the PAW one-centre terms)
E sigma→0 (E₀):  -165139.222515 eV

Our DFT code, HSE06, polymorph S1, a rival (ududu in 100/010/001), run in supercell 100/010/002
Crystal: 74 atoms, lattice volume = 1010.472 Å³
Magnetization: 0.0000 μB (288.0000 up, 288.0000 down)
Absolute magnetization: 9.7005 μB (∫|ρ↑−ρ↓|, with the PAW one-centre terms)
E sigma→0 (E₀):  -165139.221980 eV

That rival above the lowest order, polymorph S1. It is the closest among the orders that fit one supercell with the lowest, kept their moments before the hybrid and differ from it in the fitted pairs' alignments. The hybrid's difference is rounded to a hundredth of a meV
functional  meV a primitive cell
r²SCAN+U    0.045
HSE06       0.270

Classical Monte Carlo on the fitted couplings, without anisotropy, polymorph S1. Those that aren't determined keep the damped fit's own values. The order parameter m is the root of the spins' share in their strongest wavevector, and the other columns are the largest cell's. χ is from the net moment's mean square with nothing subtracted, so in a cell with a net moment it grows with the cell
T (K)  m, 480 spins  m, 1440 spins  m, 4000 spins  C (k_B a spin)  χ (μB/T a spin)  net moment / saturation  wavevector
6.73   0.679         0.629          0.425          0.62            0.0578           0.029                    0 0 0.5
8.93   0.592         0.491          0.491          0.62            0.0207           0.020                    0 0 0.375
11     0.530         0.493          0.456          0.50            0.0246           0.024                    0 0 0.375
14.7   0.626         0.440          0.437          0.53            0.0218           0.025                    0 0 0.25
19.4   0.536         0.451          0.437          0.57            0.042            0.042                    0 0 0.25
24     0.559         0.431          0.410          0.64            0.0152           0.027                    0 0 0.375
31.9   0.577         0.425          0.357          0.68            0.0242           0.041                    0 0 0.5
42.3   0.479         0.408          0.340          0.61            0.0341           0.057                    0 0 0.125
52.4   0.446         0.356          0.364          0.71            0.00636          0.026                    0 0 0.125
69.5   0.385         0.285          0.201          0.69            0.00597          0.030                    0 0 0.125
85.9   0.311         0.210          0.141          0.58            0.00296          0.022                    0 0 0.25
114    0.243         0.155          0.103          0.36            0.00142          0.018                    0 0 0.375

Peaks in that Monte Carlo, polymorph S1
spins  peak of m's variance (K)  maximum of smoothed C (K)  its height (k_B a spin)
480    22.93                     69.5                       0.77
1440   7.27                      2 (the coldest run)        0.89
4000   20.92                     2 (the coldest run)        0.87
peak of m's variance for 8 sets of couplings drawn from the fit's errors, each cooled through half as many temperatures, 480 spins (K): 26.53, 27.41, 32.56, 23.27, 24.96, 14.15, 20.11, 13.59
their standard deviation (K): 6.57
m at the lowest temperature (2 K), from the smallest cell to the largest: 0.628, 0.703, 0.766
the largest cell's strongest wavevector at the 24 temperatures below the peak: 0 0 0.5 at 8; 0 0 0.25 at 7; 0 0 0.375 at 5; 0 0 0.125 at 2; others at 2
its highest m there: 0.766
m stays large well above the peak of its variance, so that peak may lie below the temperature at which the order is lost

The lowest order after its own relaxation in r²SCAN+U+D4, polymorph S1. A supercell has its own k-mesh, so this energy doesn't compare with the primitive cell's
state         atoms  volume (Å³ an atom)  space group  E (eV)         gap (eV)  moments (μB)
lowest order  74     13.654               P-1          -165365.61135  0.439     S |m| 0.00 to 0.14 Yb +0.99,-0.99,-0.99,+0.99 Os +0.45,-0.71,-0.50,-0.45,+0.71,+0.50



Our DFT code, the lowest of the runs with spin–orbit coupling, polymorph S1. Fully relativistic potentials give this energy a zero of its own.
  R²SCAN+U gives a shell that isn't half full too little orbital moment, in an f shell by several times, so its orbital and total
  moments here are unreliable
Magnetization: |M| = 0.0000 μB,  M = (-0.0000, -0.0000, +0.0000) μB
E sigma→0 (E₀):  -165111.045518 eV
--- Hubbard shell moments (per corrected site; Tr N in electrons; μ in μ_B) ---
  shell 0 (Yb): Tr N=12.9785  μ_S=(+0.6352, +0.6354, -0.0000)  μ_L=(+0.4241, +0.4244, +0.0053)  μ=(+1.0593, +1.0598, +0.0053)
  shell 1 (Yb): Tr N=12.9785  μ_S=(-0.6353, -0.6355, +0.0000)  μ_L=(-0.4248, -0.4251, -0.0053)  μ=(-1.0601, -1.0606, -0.0052)
  shell 2 (Os): Tr N=6.4115  μ_S=(+0.4732, +0.4662, -0.0219)  μ_L=(+0.1839, +0.1472, -0.0923)  μ=(+0.6571, +0.6134, -0.1142)
  shell 3 (Os): Tr N=6.2585  μ_S=(-0.7085, -0.6753, -0.0135)  μ_L=(-0.1530, +0.1165, -0.0219)  μ=(-0.8615, -0.5588, -0.0355)
  shell 4 (Os): Tr N=6.3512  μ_S=(-0.5065, -0.5167, +0.0219)  μ_L=(-0.1835, -0.2158, +0.0683)  μ=(-0.6900, -0.7326, +0.0902)
  (the other shells' lines are left out)

Our DFT code, high-frequency dielectric response in HSE06, polymorph S1
The run left the spins that it started with, so it sets no share of exact exchange, and the final method is HSE06+D4.


The lowest order's own cell after that relaxation, and its moments over 0.3 μB, polymorph S1
a =   7.0505  -0.0027  -0.0112  (Å; length 7.050)
b =  -2.1708   7.3945  -0.0092  (Å; length 7.707)
c =   2.7453   2.0624  18.8510  (Å; length 19.161)
element  fractional position   moment (μB)
Yb       0.4444 0.6066 0.2769  +0.98
Yb       0.0561 0.8952 0.2222  -0.98
Os       0.0021 0.5026 0.4996  -0.65
Os       0.9994 0.4986 0.9996  -0.45
Yb       0.9444 0.1066 0.7769  -0.98
Yb       0.5561 0.3952 0.7222  +0.98
Os       0.5021 0.0026 0.9996  +0.65
Os       0.4994 0.9986 0.4996  +0.45

Starting structure, polymorph S12, from a relaxation in r²SCAN+rVV10 that didn't meet its tolerances
atoms  volume (Å³ an atom)
37     14.102

Our DFT code, linear response in r²SCAN+U, polymorph S12, in a first state, with U in = Os 4.0 eV, Yb 4.0 eV, cell repeated 1×1×1
Crystal: 37 atoms, lattice volume = 521.774 Å³
Yb (atom 32 and its equivalents): n₀ = 13.1144, χ₀ = -1.8498 eV⁻¹, χ = -0.1270 eV⁻¹, U = 7.325 eV
Yb (atom 33 and its equivalents): n₀ = 13.0438, χ₀ = -1.8093 eV⁻¹, χ = -0.1230 eV⁻¹, U = 7.587 eV
Os (atom 34 and its equivalents): n₀ = 6.0738, χ₀ = -0.4228 eV⁻¹, χ = -0.1661 eV⁻¹, U = 3.542 eV
Os (atom 35 and its equivalents): n₀ = 6.2504, χ₀ = -0.3839 eV⁻¹, χ = -0.1539 eV⁻¹, U = 3.854 eV
Os (atom 36 and its equivalents): n₀ = 6.3951, χ₀ = -0.5693 eV⁻¹, χ = -0.1801 eV⁻¹, U = 3.684 eV

Our DFT code, linear response in r²SCAN+U, polymorph S12, in the lowest state of the search below, with U in = Os 3.69 eV, Yb 7.46 eV, cell repeated 1×1×1
Crystal: 37 atoms, lattice volume = 521.774 Å³
Yb (atom 32 and its equivalents): n₀ = 12.9768, χ₀ = -0.0087 eV⁻¹, χ = -0.0086 eV⁻¹, U = 1.431 eV
Yb (atom 33 and its equivalents): n₀ = 12.9779, χ₀ = -0.0073 eV⁻¹, χ = -0.0071 eV⁻¹, U = 3.446 eV
Os (atom 34 and its equivalents): n₀ = 6.1143, χ₀ = -0.4269 eV⁻¹, χ = -0.1711 eV⁻¹, U = 3.452 eV
Os (atom 35 and its equivalents): n₀ = 6.3109, χ₀ = -0.3578 eV⁻¹, χ = -0.1526 eV⁻¹, U = 3.694 eV
Os (atom 36 and its equivalents): n₀ = 6.5011, χ₀ = -0.5802 eV⁻¹, χ = -0.1864 eV⁻¹, U = 3.586 eV



Occupation-matrix control in r²SCAN+U, polymorph S12, Yb with 13 electrons: 12 of 12 starts converged (its two orbital bases give 11 distinct high-spin fillings), and the lowest 10 are listed.
  
start                                                                                     above lowest (eV an ion)  gap (eV)  moments (μB)
↑ z3 xz2 yz2 z(x2-y2) xyz x(x2-3y2) y(3x2-y2), ↓ z3 xz2 yz2 z(x2-y2) xyz x(x2-3y2)        0.0000                    0.95      O |m| 0.00 to 0.30 S |m| 0.00 to 0.18 Yb -0.99,+0.99 Os |m| 0.34 to 0.67
↑ x3 y3 z3 x(y2-z2) y(z2-x2) z(x2-y2) xyz, ↓ x3 y3 z3 x(y2-z2) y(z2-x2) xyz               0.0000                    0.95      O |m| 0.00 to 0.30 S |m| 0.00 to 0.18 Yb -0.99,+0.99 Os |m| 0.34 to 0.67
↑ x3 y3 z3 x(y2-z2) y(z2-x2) z(x2-y2) xyz, ↓ x3 y3 z3 y(z2-x2) z(x2-y2) xyz               0.0000                    0.95      O |m| 0.00 to 0.30 S |m| 0.00 to 0.18 Yb -0.99,+0.99 Os |m| 0.34 to 0.67
↑ x3 y3 z3 x(y2-z2) y(z2-x2) z(x2-y2) xyz, ↓ x3 z3 x(y2-z2) y(z2-x2) z(x2-y2) xyz         0.0698                    0.66      O |m| 0.00 to 0.21 S |m| 0.00 to 0.20 Yb +0.99,+0.99 Os |m| 0.36 to 0.80
↑ z3 xz2 yz2 z(x2-y2) xyz x(x2-3y2) y(3x2-y2), ↓ z3 xz2 yz2 z(x2-y2) xyz y(3x2-y2)        0.0708                    0.66      O |m| 0.00 to 0.21 S |m| 0.00 to 0.20 Yb +0.99,+0.99 Os |m| 0.36 to 0.80
↑ z3 xz2 yz2 z(x2-y2) xyz x(x2-3y2) y(3x2-y2), ↓ z3 xz2 z(x2-y2) xyz x(x2-3y2) y(3x2-y2)  0.0734                    0.65      O |m| 0.00 to 0.21 S |m| 0.00 to 0.20 Yb +0.99,+0.99 Os |m| 0.36 to 0.80
↑ x3 y3 z3 x(y2-z2) y(z2-x2) z(x2-y2) xyz, ↓ x3 y3 z3 x(y2-z2) y(z2-x2) z(x2-y2) xyz      0.2098                    0.35      O |m| 0.00 to 0.33 S |m| 0.00 to 0.17 Yb -0.99,-0.99 Os |m| 0.36 to 0.79
↑ z3 xz2 yz2 z(x2-y2) xyz x(x2-3y2) y(3x2-y2), ↓ z3 yz2 z(x2-y2) xyz x(x2-3y2) y(3x2-y2)  0.2266                    0.36      O |m| 0.00 to 0.33 S |m| 0.00 to 0.17 Yb +1.00,+0.99 Os |m| 0.36 to 0.79
↑ x3 y3 z3 x(y2-z2) y(z2-x2) z(x2-y2) xyz, ↓ x3 y3 z3 x(y2-z2) y(z2-x2) z(x2-y2)          0.2322                    0.36      O |m| 0.00 to 0.33 S |m| 0.00 to 0.17 Yb +1.00,+0.99 Os |m| 0.36 to 0.79
↑ x3 y3 z3 x(y2-z2) y(z2-x2) z(x2-y2) xyz, ↓ x3 y3 z3 x(y2-z2) z(x2-y2) xyz               0.2463                    0.36      O |m| 0.00 to 0.33 S |m| 0.00 to 0.17 Yb +0.99,+1.00 Os |m| 0.36 to 0.79

Occupation-matrix control in r²SCAN+U, polymorph S12, Os with 4 electrons on one of the cell's three Os ions, over which the whole cell's energy is shared, while the others start as they last ended: 9 of 9 starts converged (the shell has 5 high-spin fillings), and the lowest 9 are listed
start                     above lowest (eV an ion)  gap (eV)  moments (μB)
↑ xz yz x2-y2 xy, ↓ none  0.0000                    0.95      O |m| 0.00 to 0.30 S |m| 0.00 to 0.18 Yb +0.99,+0.99 Os |m| 0.34 to 0.67
↑ z2 yz x2-y2 xy, ↓ none  0.0488                    0.99      O |m| 0.00 to 0.35 S |m| 0.00 to 0.19 Yb +0.99,+0.99 Os |m| 0.39 to 0.82
↑ z2 xz x2-y2 xy, ↓ none  0.0495                    0.99      O |m| 0.00 to 0.36 S |m| 0.00 to 0.19 Yb +0.99,+0.99 Os |m| 0.39 to 0.82
↑ z2 xz yz x2-y2, ↓ none  0.0495                    0.99      O |m| 0.00 to 0.36 S |m| 0.00 to 0.19 Yb +0.99,+0.99 Os |m| 0.39 to 0.82
↑ xz yz, ↓ xz yz          0.1401                    0.65      O |m| 0.00 to 0.21 S |m| 0.00 to 0.20 Yb +0.99,+0.99 Os |m| 0.36 to 0.80
↑ xz yz xy, ↓ xy          0.1404                    0.66      O |m| 0.00 to 0.21 S |m| 0.00 to 0.20 Yb +0.99,+0.99 Os |m| 0.36 to 0.80
↑ xz xy, ↓ xz xy          0.2391                    0.89      O |m| 0.00 to 0.22 S |m| 0.00 to 0.23 Yb +0.99,+0.99 Os |m| 0.10 to 0.40
↑ xz yz xy, ↓ xz          0.2393                    0.89      O |m| 0.00 to 0.22 S |m| 0.00 to 0.23 Yb +0.99,-0.99 Os |m| 0.10 to 0.40
↑ z2 xz yz xy, ↓ none     0.5383                    0.00      O |m| 0.00 to 0.34 S |m| 0.00 to 0.11 Yb +0.99,+0.99 Os |m| 0.35 to 0.72

Occupation-matrix control in r²SCAN+U, polymorph S12, Os with 5 electrons on one of the cell's three Os ions, over which the whole cell's energy is shared, while the others start as they last ended: 5 of 5 starts converged (the shell has 1 high-spin filling), and the lowest 5 are listed. Heights are counted from the state that the search began with, which lies below them all
start                        above lowest (eV an ion)  gap (eV)  moments (μB)
↑ xz yz xy, ↓ xz xy          0.0480                    0.99      O |m| 0.00 to 0.35 S |m| 0.00 to 0.19 Yb +0.99,+0.99 Os |m| 0.39 to 0.82
↑ xz yz xy, ↓ yz xy          0.0482                    0.99      O |m| 0.00 to 0.35 S |m| 0.00 to 0.19 Yb -0.99,+0.99 Os |m| 0.39 to 0.82
↑ z2 xz yz x2-y2 xy, ↓ none  0.4286                    0.66      O |m| 0.00 to 0.36 S |m| 0.00 to 0.23 Yb +0.99,+0.99 Os |m| 0.28 to 0.76
↑ xz yz x2-y2 xy, ↓ xz       0.4286                    0.66      O |m| 0.00 to 0.36 S |m| 0.00 to 0.23 Yb +0.99,+0.99 Os |m| 0.28 to 0.76
↑ xz yz x2-y2 xy, ↓ xy       0.4289                    0.66      O |m| 0.00 to 0.36 S |m| 0.00 to 0.23 Yb +0.99,+0.99 Os |m| 0.28 to 0.76

Occupation-matrix control in r²SCAN+U, polymorph S12, Os with 3 electrons on one of the cell's three Os ions, over which the whole cell's energy is shared, while the others start as they last ended: 12 of 12 starts converged (the shell has 10 high-spin fillings), and the lowest 10 are listed. Heights are counted from the state that the search began with, which lies below them all
start                  above lowest (eV an ion)  gap (eV)  moments (μB)
↑ z2 xz x2-y2, ↓ none  0.0480                    0.99      O |m| 0.00 to 0.35 S |m| 0.00 to 0.19 Yb +0.99,+0.99 Os |m| 0.39 to 0.82
↑ z2 yz x2-y2, ↓ none  0.4040                    0.36      O |m| 0.00 to 0.33 S |m| 0.00 to 0.17 Yb +0.99,+0.99 Os |m| 0.36 to 0.79
↑ z2 xz xy, ↓ none     0.4041                    0.36      O |m| 0.00 to 0.33 S |m| 0.00 to 0.17 Yb +0.99,+0.99 Os |m| 0.36 to 0.79
↑ xz x2-y2 xy, ↓ none  0.4041                    0.36      O |m| 0.00 to 0.33 S |m| 0.00 to 0.17 Yb +0.99,+0.99 Os |m| 0.36 to 0.79
↑ z2 x2-y2 xy, ↓ none  0.4041                    0.36      O |m| 0.00 to 0.33 S |m| 0.00 to 0.17 Yb +0.99,+0.99 Os |m| 0.36 to 0.79
↑ z2 xz yz, ↓ none     0.4042                    0.35      O |m| 0.00 to 0.32 S |m| 0.00 to 0.17 Yb +0.99,+0.99 Os |m| 0.36 to 0.79
↑ yz xy, ↓ yz          0.4042                    0.36      O |m| 0.00 to 0.32 S |m| 0.00 to 0.17 Yb +0.99,+0.99 Os |m| 0.36 to 0.79
↑ xz yz x2-y2, ↓ none  0.4043                    0.36      O |m| 0.00 to 0.32 S |m| 0.00 to 0.17 Yb +0.99,+0.99 Os |m| 0.36 to 0.79
↑ yz xy, ↓ xy          0.4043                    0.35      O |m| 0.00 to 0.32 S |m| 0.00 to 0.17 Yb +0.99,+0.99 Os |m| 0.36 to 0.79
↑ z2 yz xy, ↓ none     0.8224                    0.51      O |m| 0.00 to 0.40 S |m| 0.00 to 0.27 Yb +0.99,+0.99 Os |m| 0.55 to 1.10

U-ramping in r²SCAN+U, polymorph S12
share of U  E (eV)        gap (eV)
0           -82688.55072  0.0
0.1         -82687.28197  0.0
0.2         -82686.16144  0.0
0.4         -82683.8677   0.0
0.6         -82681.73215  0.057
0.8         -82679.7965   0.543
1           -82677.94551  0.959

The routes to the ground state at that U, polymorph S12. Each is named for its start, which the run is free to leave. The fillings tried have the nominal charge's count of electrons, or one within an electron of it. Where none of them beat the state that the search began with, an element's lowest filling is that state's
route                          E (eV)        gap (eV)  moments (μB)
lowest of all                  -82677.94586  0.947     O |m| 0.00 to 0.30 S -0.00,-0.00,-0.01,-0.00,+0.00,-0.00,+0.18,-0.17 Yb -0.99,+0.99 Os -0.67,+0.34,-0.49
each element's lowest filling  -82677.93888  0.947     O |m| 0.00 to 0.30 S -0.00,-0.00,-0.01,-0.00,+0.00,-0.00,+0.18,-0.17 Yb +0.99,+0.99 Os -0.67,+0.34,-0.48
Our code's search              -82677.94586  0.947     O |m| 0.00 to 0.30 S -0.00,-0.00,-0.01,-0.00,+0.00,-0.00,+0.18,-0.17 Yb -0.99,+0.99 Os -0.67,+0.34,-0.49
U-ramping                      -82677.94551  0.959     O |m| 0.00 to 0.30 S -0.00,-0.00,-0.01,-0.00,+0.00,-0.00,+0.18,-0.17 Yb -0.99,+0.99 Os -0.67,+0.34,-0.48

Unlike fillings after relaxation of the cell and atoms in r²SCAN+U+D4, polymorph S12. The spin orders are calculated on filling 1
state      atoms  volume (Å³ an atom)  space group  E (eV)        gap (eV)  moments (μB)
filling 1  37     14.289               P1           -82681.14115  0.819     O |m| 0.00 to 0.28 S +0.00,+0.00,-0.01,+0.00,-0.00,-0.00,+0.27,-0.26 Yb +0.99,+0.99 Os +0.84,-0.69,-0.48
filling 2  37     14.275               P1           -82681.13067  0.825     O |m| 0.00 to 0.28 S +0.00,+0.00,-0.01,+0.00,-0.00,-0.00,+0.26,-0.26 Yb +0.99,+0.99 Os +0.84,-0.69,-0.48
filling 3  37     14.277               P1           -82680.92345  1.056     O |m| 0.00 to 0.21 S +0.00,+0.00,-0.01,-0.00,-0.00,+0.00,-0.25,-0.30 Yb +0.99,+0.99 Os -0.22,+0.44,+0.23

The same in HSE06+D4, polymorph S12
state      E (eV)        gap (eV)  moments (μB)
filling 1  -82574.99463  1.142     O |m| 0.00 to 0.34 S +0.00,+0.00,-0.01,+0.00,-0.00,-0.00,+0.13,-0.24 Yb +0.98,+0.98 Os +0.81,-0.68,-0.36
filling 3  -82575.05961  1.13      O |m| 0.00 to 0.19 S +0.00,+0.00,-0.01,-0.00,-0.00,-0.00,+0.13,-0.15 Yb +0.98,+0.98 Os -0.09,+0.42,-0.37

The primitive cell to which the supercells and wavevectors below refer, and its spins, polymorph S12
a =   8.0820   0.0583  -0.0565  (Å; length 8.082)
b =  -1.7103   8.1796   0.0345  (Å; length 8.357)
c =  -1.1888  -2.7462   7.9863  (Å; length 8.529)
element  fractional position   moment (μB)
Yb       0.9960 0.9710 0.0425  +0.99
Yb       0.4974 0.4867 0.9587  +0.99
Os       0.1833 0.7322 0.4125  +0.84
Os       0.5725 0.0289 0.4643  -0.69
Os       0.9953 0.3900 0.6536  -0.48

Collinear spin orders in r²SCAN+U, polymorph S12: the lowest 14 of 24, each against parallel spins in its own supercell (rows of the matrix on the primitive cell)
supercell    spins       above parallel (meV a primitive cell)  gap (eV)
100/010/002  udduuduudd  -154.783                               0.85
100/010/001  uuudd       -154.662                               0.84
100/010/002  uuuddddduu  -154.616                               0.85
100/010/001  ududd       -154.507                               0.84
100/010/002  uuduuddudd  -154.471                               0.85
100/010/001  udduu       -154.357                               0.84
100/010/002  ududdduduu  -154.310                               0.85
100/010/001  uuduu       -154.184                               0.84
101/011/002  uduuududdd  -153.867                               0.83
101/011/002  uuddddduuu  -153.787                               0.83
101/011/002  uuuuuddddd  -153.716                               0.83
100/011/002  uduuududdd  -118.934                               0.86
101/010/002  udduuduudd  -118.833                               0.88
101/010/002  uuduuddudd  -118.766                               0.88

The order that is called the lowest from here on, polymorph S12
udduuduudd in 100/010/002

Orders of polymorph S12 that are left out of that ranking and of the fit
supercell    spins       above parallel (meV a primitive cell)  why
100/010/001  uudud       -41.961                                A shell's filling changed, in it or in its cell's parallel start.
100/010/001  uduud       7.238                                  A shell's filling changed, in it or in its cell's parallel start.
100/010/001  udddu       7.417                                  A shell's filling changed, in it or in its cell's parallel start.
100/010/001  uuddu       7.563                                  A shell's filling changed, in it or in its cell's parallel start.
100/010/001  ududu       -42.378                                It lies far off the others' fit, as when an f shell's orbitals turn.
100/010/001  uddud       -42.110                                A shell's filling changed, in it or in its cell's parallel start.
100/011/002  uddduduuud  -84.557                                A shell's filling changed, in it or in its cell's parallel start.
100/010/001  uuuud       7.196                                  A shell's filling changed, in it or in its cell's parallel start.
100/011/002  uududddudu  41.012                                 A shell's filling changed, in it or in its cell's parallel start.
101/010/002  uududddudu  -86.095                                A shell's filling changed, in it or in its cell's parallel start.
101/010/002  uddudduudu  -86.311                                A shell's filling changed, in it or in its cell's parallel start.
101/010/002  uuududddud  -85.915                                A shell's filling changed, in it or in its cell's parallel start.

Heisenberg fit, E = −Σ J s·s′ over pairs of unit spins within 7.0 Å, polymorph S12: 24 orders, rms energy 118.294 meV, rms miss of an order that is left out 0.449 meV
pair   distance (Å)  pairs a cell  J (meV)         error (meV)
Os–Os  3.48–3.48     1             -59.975         0.090
Os–Os  3.86–3.86     1             not determined
Os–Os  4.15–4.15     1             -17.247         0.081
Os–Os  5.88–5.97     2             -0.066          0.033
Os–Os  6.11–6.21     2             0.325           0.049
Os–Yb  4.28–4.42     2             -0.004          0.048
Os–Yb  5.03–5.18     5             -0.008          0.022
Os–Yb  5.29–5.46     4             -0.002          0.025
Os–Yb  5.72–5.88     3             -0.045          0.040
Os–Yb  6.01–6.03     2             0.087           0.047
Os–Yb  6.44–6.56     2             0.003           0.054
Os–Yb  6.99–6.99     1             -0.022          0.078
Yb–Yb  4.92–4.92     1             -0.015          0.059
Yb–Yb  5.59–5.59     1             0.029           0.048
Yb–Yb  6.25–6.25     1             not determined
Yb–Yb  6.56–6.56     1             not determined

Our DFT code, HSE06, polymorph S12, the lowest order, run in supercell 100/010/002
Crystal: 74 atoms, lattice volume = 1057.403 Å³
Magnetization: 0.0000 μB (288.0000 up, 288.0000 down)
Absolute magnetization: 13.5076 μB (∫|ρ↑−ρ↓|, with the PAW one-centre terms)
E sigma→0 (E₀):  -165137.671689 eV

Our DFT code, HSE06, polymorph S12, a rival (uuudd in 100/010/001), run in supercell 100/010/002
Crystal: 74 atoms, lattice volume = 1057.403 Å³
Magnetization: 4.0000 μB (290.0000 up, 286.0000 down)
Absolute magnetization: 13.5070 μB (∫|ρ↑−ρ↓|, with the PAW one-centre terms)
E sigma→0 (E₀):  -165137.671523 eV

That rival above the lowest order, polymorph S12. It is the closest among the orders that fit one supercell with the lowest, kept their moments before the hybrid and differ from it in the fitted pairs' alignments. The hybrid's difference is rounded to a hundredth of a meV
functional  meV a primitive cell
r²SCAN+U    0.120
HSE06       0.080



The lowest order after its own relaxation in r²SCAN+U+D4, polymorph S12. A supercell has its own k-mesh, so this energy doesn't compare with the primitive cell's
state         atoms  volume (Å³ an atom)  space group  E (eV)         gap (eV)  moments (μB)
lowest order  74     14.289               P1           -165362.28343  0.833     O |m| 0.00 to 0.28 S |m| 0.00 to 0.27 Yb +0.99,-0.99,-0.99,+0.99 Os -0.84,+0.69,+0.48,+0.84,-0.69,-0.48



Our DFT code, the lowest of the runs with spin–orbit coupling, polymorph S12. Fully relativistic potentials give this energy a zero of its own.
  R²SCAN+U gives a shell that isn't half full too little orbital moment, in an f shell by several times, so its orbital and total
  moments here are unreliable
Magnetization: |M| = 0.0000 μB,  M = (-0.0000, -0.0000, +0.0000) μB
E sigma→0 (E₀):  -165107.758491 eV
--- Hubbard shell moments (per corrected site; Tr N in electrons; μ in μ_B) ---
  shell 0 (Yb): Tr N=12.9778  μ_S=(-0.2055, +0.3447, +0.8015)  μ_L=(-0.1508, +0.2315, +0.5234)  μ=(-0.3563, +0.5762, +1.3249)
  shell 1 (Yb): Tr N=12.9805  μ_S=(+0.2066, -0.3459, -0.8027)  μ_L=(+0.1322, -0.2368, -0.5459)  μ=(+0.3388, -0.5826, -1.3486)
  shell 2 (Os): Tr N=6.0428  μ_S=(+0.3351, -0.5461, -1.3005)  μ_L=(+0.0289, -0.0534, -0.0792)  μ=(+0.3640, -0.5995, -1.3797)
  shell 3 (Os): Tr N=6.1665  μ_S=(-0.2394, +0.3610, +0.8954)  μ_L=(-0.1135, +0.0371, +0.2989)  μ=(-0.3529, +0.3981, +1.1943)
  shell 4 (Os): Tr N=6.4431  μ_S=(-0.1768, +0.2382, +0.6255)  μ_L=(-0.1151, +0.0189, +0.0333)  μ=(-0.2919, +0.2571, +0.6588)
  (the other shells' lines are left out)

Our DFT code, high-frequency dielectric response in HSE06, polymorph S12
The run gave no tensor, so it sets no share of exact exchange, and the final method is HSE06+D4.


The lowest order's own cell after that relaxation, and its moments over 0.3 μB, polymorph S12
a =   8.0073   0.0116  -0.0345  (Å; length 8.007)
b =  -1.7414   8.1561   0.0326  (Å; length 8.340)
c =   3.9853   2.7164  16.0004  (Å; length 16.711)
element  fractional position   moment (μB)
O        0.1865 0.5799 0.2280  -0.37
Yb       0.9772 0.9521 0.0209  +0.98
Yb       0.0174 0.0066 0.4795  -0.98
Os       0.9737 0.5232 0.2081  -0.73
Os       0.3427 0.7987 0.2326  +0.70
O        0.6865 0.0799 0.7280  +0.37
Yb       0.4772 0.4521 0.5209  -0.98
Yb       0.5174 0.5066 0.9795  +0.98
Os       0.4737 0.0232 0.7081  +0.73
Os       0.8427 0.2987 0.7326  -0.70

Starting structure, polymorph S3, from a relaxation in r²SCAN+rVV10 that didn't meet its tolerances
atoms  volume (Å³ an atom)
37     13.684

Our DFT code, linear response in r²SCAN+U, polymorph S3, in a first state, with U in = Os 4.0 eV, Yb 4.0 eV, cell repeated 1×1×1
Crystal: 37 atoms, lattice volume = 506.311 Å³
Yb (atom 32 and its equivalents): n₀ = 13.2036, χ₀ = -0.9888 eV⁻¹, χ = -0.0984 eV⁻¹, U = -1.554 eV
Yb (atom 33 and its equivalents): n₀ = 13.2720, χ₀ = -0.9951 eV⁻¹, χ = -0.0954 eV⁻¹, U = -1.051 eV
Os (atom 34 and its equivalents): n₀ = 6.3082, χ₀ = -0.3526 eV⁻¹, χ = -0.1539 eV⁻¹, U = 3.563 eV
Os (atom 35 and its equivalents): n₀ = 6.2968, χ₀ = -0.2917 eV⁻¹, χ = -0.1432 eV⁻¹, U = 3.538 eV
Os (atom 36 and its equivalents): n₀ = 6.3424, χ₀ = -0.2750 eV⁻¹, χ = -0.1382 eV⁻¹, U = 3.580 eV

Our DFT code, linear response in r²SCAN+U, polymorph S3, in the lowest state of an earlier search, with U in = Os 3.56 eV, Yb 4.0 eV, cell repeated 1×1×1
Crystal: 37 atoms, lattice volume = 506.311 Å³
Yb (atom 32 and its equivalents): n₀ = 13.1337, χ₀ = -0.9891 eV⁻¹, χ = -0.1183 eV⁻¹, U = 6.926 eV
Yb (atom 33 and its equivalents): n₀ = 13.1983, χ₀ = -0.9890 eV⁻¹, χ = -0.1172 eV⁻¹, U = 6.979 eV
Os (atom 34 and its equivalents): n₀ = 6.5432, χ₀ = -0.5450 eV⁻¹, χ = -0.1642 eV⁻¹, U = 4.137 eV
Os (atom 35 and its equivalents): n₀ = 6.3002, χ₀ = -0.3418 eV⁻¹, χ = -0.1480 eV⁻¹, U = 3.791 eV
Os (atom 36 and its equivalents): n₀ = 6.3384, χ₀ = -0.3227 eV⁻¹, χ = -0.1451 eV⁻¹, U = 3.761 eV

Our DFT code, linear response in r²SCAN+U, polymorph S3, in the lowest state of the search below, with U in = Os 3.9 eV, Yb 6.95 eV, cell repeated 1×1×1
Crystal: 37 atoms, lattice volume = 506.311 Å³
Yb (atom 32 and its equivalents): n₀ = 12.9830, χ₀ = -0.0159 eV⁻¹, χ = -0.0156 eV⁻¹, U = 1.222 eV
Yb (atom 33 and its equivalents): n₀ = 12.9782, χ₀ = -0.9819 eV⁻¹, χ = -0.0581 eV⁻¹, U = 16.201 eV
Os (atom 34 and its equivalents): n₀ = 6.5399, χ₀ = -0.3420 eV⁻¹, χ = -0.1513 eV⁻¹, U = 3.650 eV
Os (atom 35 and its equivalents): n₀ = 6.3010, χ₀ = -0.2925 eV⁻¹, χ = -0.1450 eV⁻¹, U = 3.444 eV
Os (atom 36 and its equivalents): n₀ = 6.3391, χ₀ = -0.2824 eV⁻¹, χ = -0.1423 eV⁻¹, U = 3.462 eV



Occupation-matrix control in r²SCAN+U, polymorph S3, Yb with 13 electrons: 12 of 12 starts converged (its two orbital bases give 11 distinct high-spin fillings), and the lowest 10 are listed.
  
start                                                                                     above lowest (eV an ion)  gap (eV)  moments (μB)
↑ x3 y3 z3 x(y2-z2) y(z2-x2) z(x2-y2) xyz, ↓ x3 z3 x(y2-z2) y(z2-x2) z(x2-y2) xyz         0.0000                    0.16      S |m| 0.00 to 0.16 Yb -0.99,+0.99 Os |m| 0.34 to 0.50
↑ x3 y3 z3 x(y2-z2) y(z2-x2) z(x2-y2) xyz, ↓ x3 y3 z3 x(y2-z2) y(z2-x2) z(x2-y2)          0.0000                    0.16      S |m| 0.00 to 0.16 Yb -0.99,+0.99 Os |m| 0.34 to 0.50
↑ z3 xz2 yz2 z(x2-y2) xyz x(x2-3y2) y(3x2-y2), ↓ z3 yz2 z(x2-y2) xyz x(x2-3y2) y(3x2-y2)  0.0002                    0.15      S |m| 0.00 to 0.16 Yb -0.99,-0.99 Os |m| 0.34 to 0.50
↑ x3 y3 z3 x(y2-z2) y(z2-x2) z(x2-y2) xyz, ↓ y3 z3 x(y2-z2) y(z2-x2) z(x2-y2) xyz         0.0008                    0.15      S |m| 0.00 to 0.16 Yb -0.99,-0.99 Os |m| 0.34 to 0.50
↑ z3 xz2 yz2 z(x2-y2) xyz x(x2-3y2) y(3x2-y2), ↓ z3 xz2 yz2 z(x2-y2) xyz y(3x2-y2)        0.0011                    0.16      S |m| 0.00 to 0.16 Yb -0.99,+0.99 Os |m| 0.34 to 0.50
↑ x3 y3 z3 x(y2-z2) y(z2-x2) z(x2-y2) xyz, ↓ x3 y3 x(y2-z2) y(z2-x2) z(x2-y2) xyz         0.0012                    0.16      S |m| 0.00 to 0.16 Yb +0.99,+0.99 Os |m| 0.34 to 0.50
↑ x3 y3 z3 x(y2-z2) y(z2-x2) z(x2-y2) xyz, ↓ x3 y3 z3 x(y2-z2) y(z2-x2) z(x2-y2) xyz      0.0015                    0.16      S |m| 0.00 to 0.16 Yb +0.99,+0.99 Os |m| 0.34 to 0.50
↑ z3 xz2 yz2 z(x2-y2) xyz x(x2-3y2) y(3x2-y2), ↓ z3 xz2 z(x2-y2) xyz x(x2-3y2) y(3x2-y2)  0.0025                    0.15      S |m| 0.00 to 0.16 Yb -0.99,-0.99 Os |m| 0.34 to 0.50
↑ z3 xz2 yz2 z(x2-y2) xyz x(x2-3y2) y(3x2-y2), ↓ z3 xz2 yz2 z(x2-y2) xyz x(x2-3y2)        0.0025                    0.16      S |m| 0.00 to 0.16 Yb -0.99,+0.99 Os |m| 0.34 to 0.50
↑ x3 y3 z3 x(y2-z2) y(z2-x2) z(x2-y2) xyz, ↓ x3 y3 z3 y(z2-x2) z(x2-y2) xyz               0.0032                    0.15      S |m| 0.00 to 0.16 Yb -0.99,-0.99 Os |m| 0.34 to 0.50

Occupation-matrix control in r²SCAN+U, polymorph S3, Os with 5 electrons: 5 of 5 starts converged (the shell has 1 high-spin filling), and the lowest 5 are listed
start                        above lowest (eV an ion)  gap (eV)  moments (μB)
↑ xz yz xy, ↓ xz yz          0.0000                    0.16      S |m| 0.00 to 0.16 Yb +0.99,+0.99 Os |m| 0.34 to 0.50
↑ z2 xz yz x2-y2 xy, ↓ none  0.0001                    0.15      S |m| 0.00 to 0.15 Yb +0.99,+0.99 Os |m| 0.34 to 0.50
↑ xz yz xy, ↓ yz xy          0.0014                    0.16      S |m| 0.00 to 0.16 Yb -0.99,-0.99 Os |m| 0.34 to 0.50
↑ z2 xz yz xy, ↓ yz          0.1215                    0.00      S |m| 0.00 to 0.17 Yb +0.98,+0.77 Os |m| 0.63 to 0.68
↑ z2 xz yz xy, ↓ xz          0.1215                    0.00      S |m| 0.00 to 0.17 Yb +0.98,+0.77 Os |m| 0.63 to 0.68

U-ramping in r²SCAN+U, polymorph S3
share of U  E (eV)        gap (eV)
0           -82688.74449  0.0
0.1         -82687.66755  0.0
0.2         -82686.61048  0.0
0.4         -82684.56618  0.0
0.6         -82682.59218  0.0
0.8         -82680.7606   0.012
1           -82679.12883  0.165

The routes to the ground state at that U, polymorph S3. Each is named for its start, which the run is free to leave. The fillings tried have the nominal charge's count of electrons, or one within an electron of it. Where none of them beat the state that the search began with, an element's lowest filling is that state's
route                          E (eV)        gap (eV)  moments (μB)
lowest of all                  -82679.12883  0.165     S +0.00,+0.00,+0.00,+0.00,+0.00,+0.00,+0.06,+0.11 Yb -0.99,-0.99 Os -0.37,+0.66,+0.66
each element's lowest filling  -82679.06782  0.153     S +0.00,+0.00,+0.00,+0.00,+0.00,+0.00,-0.08,-0.16 Yb +0.99,+0.99 Os +0.34,+0.49,+0.50
Our code's search              -82679.06814  0.158     S +0.00,+0.00,+0.00,+0.00,+0.00,+0.00,-0.08,-0.16 Yb -0.99,+0.99 Os +0.34,+0.49,+0.50
U-ramping                      -82679.12883  0.165     S +0.00,+0.00,+0.00,+0.00,+0.00,+0.00,+0.06,+0.11 Yb -0.99,-0.99 Os -0.37,+0.66,+0.66
